# Charges and bonding: Rb2Sr2AsN, polymorph S2

Calculated with VASP (r²SCAN+rVV10, r²SCAN and HSE06).

The nominal charges in Rb2Sr2AsN are Rb +1, Sr +2, As -3 and N -3.

Charges and bonding of Rb2Sr2AsN in polymorph S2
Structure: S2 (P21/m), 48 atoms
Method: Bader basins of the density in r²SCAN with rVV10, by critic2

Bader charges (e) and basin volumes (Å³), as each element's mean (± is the change with lighter settings and to HSE06, and at least 0.01)
Rb: +0.66 ± 0.01, nominal charge +1, volume 36.0, sites from +0.65 to +0.68
Sr: +1.34 ± 0.01, nominal charge +2, volume 22.3, sites from +1.32 to +1.36
As: -2.01 ± 0.03, nominal charge -3, volume 60.3, sites from -2.03 to -2.00
N: -1.99 ± 0.02, nominal charge -3, volume 25.5
Nominal charges are assumed with the formula, for every polymorph alike, and need not be this structure's oxidation states

Hirshfeld charges (e), as each element's mean
Rb +0.29, Sr +0.24, As -0.49, N -0.56

Least density on the line between neighbours (e/Å³), as a mean, with their mean distance and the ELF there
Sr–N: 0.27 at 2.56 Å, ELF 0.12
Sr–As: 0.13 at 3.25 Å, ELF 0.11
Rb–N: 0.10 at 3.19 Å, ELF 0.08
Rb–As: 0.07 at 3.63 Å, ELF 0.07
Sr–Sr: 0.06 at 3.56 Å, ELF 0.04
Rb–Sr: 0.03 at 3.89 Å, ELF 0.02
Rb–Rb: 0.02 at 4.16 Å, ELF 0.02

Range of the smooth density's electrostatic energy at the nuclei, among each element's sites (eV; not core levels: no exchange, correlation or one-centre terms)
Rb 0.31, Sr 0.17, As 0.12, N 0.08

Wall time and hardware
Rough PBE steps, only to start the orbitals (for the charges), in VASP at 600 eV, 48 atoms of S2 (P21/m), 6 k-points, 276 bands: 1276 s on 16 CPU cores (Intel(R) Xeon(R) Processor)
r²SCAN+rVV10, self-consistent (for the charges), in VASP at 600 eV, 48 atoms of S2 (P21/m), 6 k-points, 276 bands: 2676 s on 16 CPU cores (Intel(R) Xeon(R) Processor)
r²SCAN+rVV10, ELF of converged orbitals (for the charges), in VASP at 600 eV, 48 atoms of S2 (P21/m), 6 k-points, 276 bands: 38 s on 16 CPU cores (Intel(R) Xeon(R) Processor)
Rough PBE steps, only to start the orbitals (for the charges' error bars), in VASP at 500 eV, 48 atoms of S2 (P21/m), 2 k-points, 276 bands: 171 s on 16 CPU cores (AMD EPYC)
r²SCAN, self-consistent (for the charges' error bars), in VASP at 500 eV, 48 atoms of S2 (P21/m), 2 k-points, 276 bands: 200 s on 16 CPU cores (AMD EPYC)
HSE06, self-consistent from converged r²SCAN orbitals (for the charges' error bars), in VASP at 500 eV, 48 atoms of S2 (P21/m), 2 k-points, 256 bands: 1787 s on 16 CPU cores (AMD EPYC)
Bader basins in critic2, 48 atoms of S2 (P21/m), grid 80×192×360: 25.1 s with 16 CPU threads (Intel(R) Xeon(R) Processor)
Hirshfeld charges in critic2, 48 atoms of S2 (P21/m), grid 80×192×360: 66.3 s with 16 CPU threads (Intel(R) Xeon(R) Processor)
